# Powder patterns and thermal motion: K2CrPdO5, polymorph S10

DFT here is VASP in r²SCAN+rVV10.

The nominal charges in K2CrPdO5 are K +1, Cr +6, Pd +2 and O -2.

Conventional cell of polymorph S10 in DFT, without thermal expansion
| Space group | a (Å) | b | c | α (°) | β | γ |
| --- | --- | --- | --- | --- | --- | --- |
| P1 | 5.465 | 8.320 | 13.828 | 76.9 | 86.6 | 88.0 |

Its highest X-ray peaks from 2θ = 3.1° to 70°, simulated for a wavelength of 1.5406 Å and lines 0.12° wide, each given by the reflection that adds the most at its top, and how far the learned potential's own cell would shift that
| h k l | d (Å) | 2θ (°) | Peak's height (highest = 100) | Shift in 2θ (°) |
| --- | --- | --- | --- | --- |
| 0 0 1 | 13.450 | 6.57 | 90 | −0.03 |
| 0 1 0 | 8.101 | 10.91 | 100 | −0.11 |
| 0 1 −1 | 6.338 | 13.96 | 26 | −0.08 |
| 1 0 −1 | 4.964 | 17.85 | 33 | 0.02 |
| 1 2 1 | 3.363 | 26.48 | 33 | −0.19 |
| 0 3 4 | 2.384 | 37.71 | 28 | −0.43 |

Mean square displacements in S10 at 300 K, in the learned potential (Å²)
| O | K | Cr | Pd |
| --- | --- | --- | --- |
| 0.0556 | 0.0577 | 0.0251 | 0.0191 |

Limits and warnings
Texture, absorption, anomalous scattering and diffuse scattering are left out.
No thermal expansion could be calculated for S10, so its cell is the static one, and a warm sample's lines would shift.
With the force constants interpolated between the supercell's own wave vectors, S10 has imaginary modes down to 0.60i THz, which are left out of any sum that meets them. At q = (1/2, 0, 0) in the conventional cell's reciprocal axes, interpolation gives 0.60i THz, and a supercell that holds that wave vector gives 0.60i THz. So the structure may distort when cold, and values that hang on the lowest modes are unsure.
In S10 46% of the rms force at 300 K isn't harmonic, so its values at that temperature and above are rough.
No separate long-range electric term is added to the phonons, so the splitting of longitudinal from transverse optical modes is missing at Γ and rough near it.
